# A search for the first reaction for F1-1: ScTl8FeBr12Cl2

Its self-consistent runs, the preliminary ones and those for corrections included. Energies and band edges depend on the cutoff and k-points, and different programs and functionals share no zero
| Program | Functional | Cutoff (eV) | Cell | Å³/atom | k-points | Energy (eV) | Pressure (GPa) | Largest force (eV/Å) |
| --- | --- | --- | --- | --- | --- | --- | --- | --- |
| VASP | r2scan+rvv10 (spin) | 500 | Fe2Br6 | 29.284 | 5 | −114.13127 |  | 0.0897 |
| VASP | r2scan+rvv10 (spin) | 600 | Fe2Br6 | 27.359 | 4 | −114.30814 | −0.011 | 0.0051 |
| VASP | r2scan+rvv10 | 500 | Fe2Br6 | 27.359 | 5 | −110.55025 |  | 1.2240 |
| VASP | r2scan+rvv10 (spin) | 500 | Fe2Br6 | 27.359 | 5 | −114.18080 |  | 0.0114 |
| VASP | r2scan+rvv10 (spin) | 500 | Fe2Br6 | 27.359 | 5 | −114.19061 |  | 0.0589 |
| VASP | r2scan+rvv10 (spin) | 500 | Fe4Br12 | 27.359 | 4 | −228.40699 |  | 0.0177 |
| VASP | r2scan+rvv10 (spin) | 500 | Fe2Br6 | 27.359 | 8 | −114.18058 |  | 0.0116 |
| VASP | r2scan+rvv10 (spin) | 500 | Fe4Br12 | 27.359 | 4 | −228.37706 |  | 0.0552 |
| VASP | r2scan+rvv10 (spin) | 600 | Fe4Br12 | 27.359 | 10 | −228.66601 | −0.036 | 0.0141 |
| VASP | r2scan+rvv10 (spin) | 500 | Tl1Br1 | 32.160 | 10 | −67.58338 |  | 0.0000 |
| VASP | r2scan+rvv10 | 600 | Tl1Br1 | 30.655 | 8 | −67.60516 | 0.065 | 0.0000 |
| VASP | r2scan+rvv10 | 600 | Tl1Br1 | 30.655 | 28 | −67.59419 | 0.182 | 0.0000 |
| VASP | r2scan+rvv10 (spin) | 500 | Tl6Sc2Br12 | 32.253 | 5 | −527.13344 |  | 0.0698 |
| VASP | r2scan+rvv10 | 600 | Tl6Sc2Br12 | 31.008 | 4 | −527.20849 | 0.064 | 0.0088 |
| VASP | r2scan+rvv10 | 600 | Tl6Sc2Br12 | 31.008 | 9 | −527.23983 | 0.040 | 0.0111 |
| VASP | r2scan+rvv10 (spin) | 500 | Tl4Fe4Cl16 | 31.522 | 5 | −391.67485 |  | 0.0984 |
| VASP | r2scan+rvv10 (spin) | 600 | Tl4Fe4Cl16 | 28.402 | 5 | −392.27037 | 0.023 | 0.0128 |
| VASP | r2scan+rvv10 | 500 | Tl4Fe4Cl16 | 28.402 | 5 | −379.66244 |  | 0.9891 |
| VASP | r2scan+rvv10 (spin) | 500 | Tl4Fe4Cl16 | 28.402 | 5 | −391.96419 |  | 0.0131 |
| VASP | r2scan+rvv10 (spin) | 500 | Tl4Fe4Cl16 | 28.402 | 5 | −391.98691 |  | 0.0171 |
| VASP | r2scan+rvv10 (spin) | 500 | Tl4Fe4Cl16 | 28.402 | 5 | −391.99299 |  | 0.0153 |
| VASP | r2scan+rvv10 (spin) | 600 | Tl4Fe4Cl16 | 28.402 | 12 | −392.30175 | 0.335 | 0.0113 |
| VASP | r2scan+rvv10 (spin) | 500 | O8 | 12.975 | 12 | −45.84282 |  | 0.6843 |
| VASP | r2scan+rvv10 (spin) | 600 | O8 | 16.455 | 12 | −46.56322 | 0.073 | 0.0369 |
| VASP | r2scan+rvv10 (spin) | 600 | O8 | 16.382 | 9 | −46.56355 | 0.006 | 0.0039 |
| VASP | r2scan+rvv10 | 500 | O8 | 16.382 | 9 | −40.87446 |  | 0.2180 |
| VASP | r2scan+rvv10 (spin) | 500 | O8 | 16.382 | 9 | −46.54379 |  | 0.1064 |
| VASP | r2scan+rvv10 (spin) | 500 | O8 | 16.382 | 9 | −46.54180 |  | 0.0977 |
| VASP | r2scan+rvv10 (spin) | 500 | O16 | 16.382 | 9 | −93.07049 |  | 0.0945 |
| VASP | r2scan+rvv10 (spin) | 500 | O16 | 16.382 | 10 | −93.08611 |  | 0.0902 |
| VASP | r2scan+rvv10 (spin) | 600 | O8 | 16.382 | 26 | −46.56329 | −0.103 | 0.0045 |
| VASP | r2scan+rvv10 (spin) | 500 | O8 | 12.975 | 24 | −45.84319 |  | 0.6848 |
| VASP | r2scan+rvv10 (spin) | 500 | O8 | 12.975 | 24 | −46.15198 |  | 0.6853 |
| VASP | r2scan+rvv10 (spin) | 500 | O16 | 12.975 | 22 | −92.15458 |  | 0.7489 |
| VASP | r2scan+rvv10 (spin) | 500 | Ti12O22 | 11.303 | 9 | −418.85094 |  | 0.6319 |
| VASP | r2scan+rvv10 (spin) | 600 | Ti12O22 | 11.242 | 9 | −419.09893 | 0.030 | 0.0300 |
| VASP | r2scan+rvv10 | 500 | Ti12O22 | 11.242 | 14 | −418.87512 |  | 0.2535 |
| VASP | r2scan+rvv10 (spin) | 500 | Ti12O22 | 11.242 | 14 | −418.98018 |  | 0.0719 |
| VASP | r2scan+rvv10 (spin) | 500 | Ti12O22 | 11.242 | 14 | −418.98105 |  | 0.0962 |
| VASP | r2scan+rvv10 (spin) | 500 | Ti12O22 | 11.242 | 14 | −418.98073 |  | 0.0748 |
| VASP | r2scan+rvv10 (spin) | 500 | Ti12O22 | 11.242 | 14 | −418.98106 |  | 0.0897 |
| VASP | r2scan+rvv10 (spin) | 500 | Ti12O22 | 11.242 | 14 | −418.98017 |  | 0.0697 |
| VASP | r2scan+rvv10 (spin) | 500 | Ti12O22 | 11.242 | 14 | −418.98018 |  | 0.0706 |
| VASP | r2scan+rvv10 (spin) | 500 | Ti12O22 | 11.242 | 14 | −418.98019 |  | 0.0715 |
| VASP | r2scan+rvv10 (spin) | 600 | Ti12O22 | 11.242 | 48 | −419.09692 | 0.031 | 0.0778 |
| VASP | r2scan+rvv10 (spin) | 500 | Ti4O8 | 10.222 | 16 | −146.40333 |  | 0.0331 |
| VASP | r2scan+rvv10 | 600 | Ti4O8 | 10.145 | 12 | −146.45188 | 0.024 | 0.0082 |
| VASP | r2scan+rvv10 | 600 | Ti4O8 | 10.145 | 39 | −146.45347 | 0.033 | 0.0082 |
| VASP | r2scan+rvv10 (spin) | 500 | Ti8O16 | 10.725 | 8 | −292.72989 |  | 0.1148 |
| VASP | r2scan+rvv10 | 600 | Ti8O16 | 10.644 | 8 | −292.81670 | 0.090 | 0.0225 |
| VASP | r2scan+rvv10 | 600 | Ti8O16 | 10.644 | 24 | −292.81963 | 0.086 | 0.0213 |
| VASP | r2scan+rvv10 (spin) | 500 | Ti2O4 | 10.403 | 15 | −73.14892 |  | 0.0108 |
| VASP | r2scan+rvv10 | 600 | Ti2O4 | 10.331 | 12 | −73.17050 | 0.100 | 0.0048 |
| VASP | r2scan+rvv10 | 600 | Ti2O4 | 10.331 | 42 | −73.17343 | 0.074 | 0.0068 |
| VASP | r2scan+rvv10 (spin) | 500 | Ti2Tl4Br12 | 32.182 | 6 | −418.76615 |  | 0.0233 |
| VASP | r2scan+rvv10 | 600 | Ti2Tl4Br12 | 30.011 | 5 | −418.97745 | −0.006 | 0.0123 |
| VASP | r2scan+rvv10 | 600 | Ti2Tl4Br12 | 29.982 | 5 | −418.97843 | 0.002 | 0.0030 |
| VASP | r2scan+rvv10 | 600 | Ti2Tl4Br12 | 29.982 | 14 | −418.98437 | 0.022 | 0.0034 |
| VASP | r2scan+rvv10 (spin) | 500 | Tl2Ti1Cl6 | 26.616 | 4 | −169.46430 |  | 0.0366 |
| VASP | r2scan+rvv10 | 600 | Tl2Ti1Cl6 | 25.374 | 3 | −169.52316 | 0.063 | 0.0036 |
| VASP | r2scan+rvv10 | 600 | Tl2Ti1Cl6 | 25.374 | 10 | −169.52415 | 0.127 | 0.0007 |
| VASP | r2scan+rvv10 (spin) | 500 | Sc8Ti6O24 | 10.734 | 10 | −475.73971 |  | 0.1299 |
| VASP | r2scan+rvv10 | 600 | Sc8Ti6O24 | 10.641 | 6 | −475.90142 | 0.069 | 0.0311 |
| VASP | r2scan+rvv10 | 600 | Sc8Ti6O24 | 10.641 | 31 | −475.90579 | 0.062 | 0.0311 |
| VASP | r2scan+rvv10 (spin) | 500 | Tl6Sc2Cl12 | 28.131 | 5 | −446.91827 |  | 0.0539 |
| VASP | r2scan+rvv10 | 600 | Tl6Sc2Cl12 | 27.019 | 5 | −447.03271 | 0.059 | 0.0052 |
| VASP | r2scan+rvv10 | 600 | Tl6Sc2Cl12 | 27.019 | 12 | −447.03579 | 0.103 | 0.0045 |
| VASP | r2scan+rvv10 (spin) | 500 | Br8Fe3 | 34.688 | 8 | −157.32634 |  | 0.1524 |
| VASP | r2scan+rvv10 (spin) | 600 | Br8Fe3 | 29.387 | 8 | −157.75157 | −0.004 | 0.0130 |
| VASP | r2scan+rvv10 (spin) | 600 | Br8Fe3 | 29.380 | 8 | −157.75156 | −0.011 | 0.0029 |
| VASP | r2scan+rvv10 (spin) | 600 | Br8Fe3 | 29.380 | 24 | −157.75191 | 0.044 | 0.0028 |
| VASP | r2scan+rvv10 | 500 | Br8Fe3 | 29.380 | 12 | −150.27601 |  | 1.3225 |
| VASP | r2scan+rvv10 (spin) | 500 | Br8Fe3 | 29.380 | 12 | −157.55454 |  | 0.0077 |
| VASP | r2scan+rvv10 (spin) | 500 | Br8Fe3 | 29.380 | 12 | −157.45128 |  | 0.1700 |
| VASP | r2scan+rvv10 (spin) | 500 | Br16Fe6 | 29.380 | 8 | −315.32896 |  | 0.1532 |
| VASP | r2scan+rvv10 (spin) | 500 | Br8Fe3 | 29.380 | 13 | −157.55489 |  | 0.0102 |
| VASP | r2scan+rvv10 (spin) | 500 | Br8Fe3 | 29.380 | 12 | −157.53047 |  | 0.4490 |
| VASP | r2scan+rvv10 (spin) | 500 | Br16Fe6 | 29.380 | 6 | −315.36685 |  | 0.1505 |
| VASP | r2scan+rvv10 (spin) | 500 | Br16Fe6 | 29.380 | 6 | −314.87148 |  | 0.1401 |
| VASP | r2scan+rvv10 (spin) | 600 | Br16Fe6 | 29.030 | 4 | −315.77391 | 0.029 | 0.0186 |
| VASP | r2scan+rvv10 (spin) | 600 | Br16Fe6 | 29.058 | 6 | −315.78266 | −0.013 | 0.0042 |
| VASP | r2scan+rvv10 (spin) | 600 | Br16Fe6 | 29.058 | 13 | −315.78279 | 0.073 | 0.0044 |
| VASP | r2scan+rvv10 (spin) | 500 | Br8Fe3 | 34.688 | 13 | −157.32563 |  | 0.1520 |
| VASP | r2scan+rvv10 (spin) | 500 | Br8Fe3 | 34.688 | 13 | −157.25616 |  | 0.1159 |
| VASP | r2scan+rvv10 (spin) | 500 | Br16Fe6 | 34.688 | 8 | −314.86431 |  | 0.1633 |
| VASP | r2scan+rvv10 (spin) | 500 | Tl8Br16 | 37.199 | 5 | −647.00908 |  | 0.0577 |
| VASP | r2scan+rvv10 | 600 | Tl8Br16 | 35.322 | 4 | −647.14169 | 0.001 | 0.0050 |
| VASP | r2scan+rvv10 | 600 | Tl8Br16 | 35.322 | 10 | −647.15024 | 0.009 | 0.0083 |
| VASP | r2scan+rvv10 (spin) | 500 | Sc2Cl2O2 | 17.631 | 10 | −70.14966 |  | 0.0457 |
| VASP | r2scan+rvv10 | 600 | Sc2Cl2O2 | 16.255 | 8 | −70.21254 | −0.024 | 0.0016 |
| VASP | r2scan+rvv10 | 600 | Sc2Cl2O2 | 16.221 | 8 | −70.21237 | −0.003 | 0.0011 |
| VASP | r2scan+rvv10 | 600 | Sc2Cl2O2 | 16.221 | 42 | −70.21255 | 0.059 | 0.0010 |
| VASP | r2scan+rvv10 (spin) | 500 | Sc2Ti2O7 | 13.110 | 14 | −136.95988 |  | 0.2109 |
| VASP | r2scan+rvv10 | 600 | Sc2Ti2O7 | 12.970 | 10 | −137.01297 | 0.009 | 0.0061 |
| VASP | r2scan+rvv10 | 600 | Sc2Ti2O7 | 12.970 | 46 | −137.01277 | 0.009 | 0.0069 |
| VASP | r2scan+rvv10 (spin) | 500 | Ti1Tl2Br4Cl2 | 29.632 | 7 | −196.12306 |  | 0.0252 |
| VASP | r2scan+rvv10 | 600 | Ti1Tl2Br4Cl2 | 28.316 | 7 | −196.18077 | 0.025 | 0.0048 |
| VASP | r2scan+rvv10 | 600 | Ti1Tl2Br4Cl2 | 28.316 | 23 | −196.18399 | 0.047 | 0.0074 |
| VASP | r2scan+rvv10 (spin) | 500 | Ti1Tl2Br1Cl5 | 27.455 | 6 | −176.10563 |  | 0.0432 |
| VASP | r2scan+rvv10 | 600 | Ti1Tl2Br1Cl5 | 26.219 | 5 | −176.16323 | 0.000 | 0.0085 |
| VASP | r2scan+rvv10 | 600 | Ti1Tl2Br1Cl5 | 26.219 | 18 | −176.16497 | 0.069 | 0.0084 |
| VASP | r2scan+rvv10 (spin) | 500 | Fe6Br18 | 28.708 | 3 | −342.37186 |  | 0.1854 |
| VASP | r2scan+rvv10 (spin) | 600 | Fe6Br18 | 27.447 | 3 | −342.89350 | 0.038 | 0.0124 |
| VASP | r2scan+rvv10 (spin) | 600 | Fe6Br18 | 27.447 | 14 | −342.90688 | 0.043 | 0.0099 |
| VASP | r2scan+rvv10 | 500 | Fe6Br18 | 27.447 | 4 | −331.65149 |  | 1.2241 |
| VASP | r2scan+rvv10 (spin) | 500 | Fe6Br18 | 27.447 | 4 | −342.51620 |  | 0.0138 |
| VASP | r2scan+rvv10 (spin) | 500 | Fe6Br18 | 27.447 | 4 | −342.53520 |  | 0.0629 |
| VASP | r2scan+rvv10 (spin) | 500 | Fe6Br18 | 27.447 | 4 | −342.56292 |  | 0.0216 |
| VASP | r2scan+rvv10 (spin) | 500 | Fe6Br18 | 27.447 | 4 | −342.54144 |  | 0.0646 |
| VASP | r2scan+rvv10 (spin) | 500 | Fe6Br18 | 27.447 | 4 | −342.53972 |  | 0.0651 |
| VASP | r2scan+rvv10 (spin) | 600 | Fe6Br18 | 27.447 | 9 | −342.95371 | −0.008 | 0.0189 |
| VASP | r2scan+rvv10 (spin) | 500 | Ti2Tl4Cl12 | 27.189 | 6 | −338.77361 |  | 0.0597 |
| VASP | r2scan+rvv10 | 600 | Ti2Tl4Cl12 | 25.384 | 5 | −339.04583 | 0.022 | 0.0162 |
| VASP | r2scan+rvv10 | 600 | Ti2Tl4Cl12 | 25.411 | 5 | −339.04621 | 0.020 | 0.0017 |
| VASP | r2scan+rvv10 | 600 | Ti2Tl4Cl12 | 25.411 | 18 | −339.04848 | 0.103 | 0.0015 |
